# The study of a defect in HSE06 for F1-1: KRbAgSn3F9

Its self-consistent runs, the preliminary ones and those for corrections included. Energies and band edges depend on the cutoff and k-points, and different programs and functionals share no zero. A gap that is reported also takes in k-points off these meshes
| Program | Functional | Cutoff (eV) | Cell | Å³/atom | k-points | Energy (eV) | Band edges on its mesh (eV) | Pressure (GPa) | Largest force (eV/Å) |
| --- | --- | --- | --- | --- | --- | --- | --- | --- | --- |
| Our DFT code | r2scan+rvv10 | 500 | Rb2K2Ag2Sn6F18 | 18.292 | 10 | −75652.83377 | 4.6357 7.3091 | −0.236 | 0.0870 |
| Our DFT code | r2scan+rvv10 | 500 | Rb2K2Ag2Sn6F18 | 18.201 | 10 | −75652.83923 | 4.6837 7.3559 | −0.005 | 0.0040 |
| Our DFT code | r2scan+rvv10 | 500 | Rb2K2Ag2Sn6F18 | 18.201 | 38 | −75652.84052 | 4.7331 7.3556 | −0.006 | 0.0040 |
| Our DFT code | r2scan (the frozen core as stored) | 500 | Rb2K2Ag2Sn6F18 | 18.201 | 10 | −75678.83855 | 4.6978 7.3920 | 0.946 | 0.0188 |
| Our DFT code | r2scan (the frozen core as stored) | 500 | Rb2K2Ag2Sn6F18 | 18.201 | 38 | −75678.83978 | 4.7464 7.3917 | 0.944 | 0.0185 |
| Our DFT code | r2scan (the frozen core as stored) | 500 | Rb2K2Ag2Sn6F18 | 18.201 | 38 | −75678.83978 | 4.7464 7.3917 |  |  |
| Our DFT code | hse06 (the frozen core as stored) | 500 | Rb2K2Ag2Sn6F18 | 18.201 | 7 | −75540.68676 | 4.3290 7.5987 |  |  |
| Our DFT code | r2scan (the frozen core as stored) | 500 | Rb2K2Ag2Sn6F18 | 18.201 | 22 | −75678.83978 | 4.7545 7.3917 | 0.944 | 0.0185 |
| VASP | r2scan | 420 | Rb2K2Ag2Sn6F18 | 18.201 | 22 | −361.06616 |  | −1.716 | 0.2347 |
| VASP | r2scan+rvv10 | 420 | Rb2K2Ag2Sn6F18 | 18.201 | 22 | −352.31494 |  | −2.598 | 0.2474 |
| Our DFT code | r2scan | 500 | Rb2K2Ag2Sn6F18 | 18.201 | 10 | −75678.86521 | 4.7001 7.3937 | 0.937 | 0.0243 |
| Our DFT code | r2scan | 500 | Rb2K2Ag2Sn6F18 | 18.201 | 38 | −75678.86644 | 4.7487 7.3935 | 0.936 | 0.0240 |
| Our DFT code | r2scan | 500 | Rb2K2Ag2Sn6F18 | 18.201 | 10 | −75678.86521 | 4.7001 7.3937 |  |  |
| Our DFT code | r2scan | 500 | Rb2K2Ag2Sn6F18 | 18.201 | 20 | −75678.86640 | 4.7399 7.3935 |  |  |

Its other runs
| Program | Run | Functional | Cutoff or basis | Atoms | k-mesh | Charge | Energy (eV) | Levels round the gap (eV) |
| --- | --- | --- | --- | --- | --- | --- | --- | --- |
| VASP | supercell | pbesol | 300 eV | 90 | one point |  | −422.24182 | −0.002 0.073 2.528 2.749 |
| VASP | supercell | pbesol | 300 eV | 89 | one point | +1 | −418.19748 | −0.072 0.014 2.405 2.609 |
| VASP | supercell | pbesol | 300 eV | 89 | one point | +1 | −418.34478 | −0.046 0.034 2.353 2.611 |
| VASP | supercell | pbesol | 300 eV | 89 | one point | +1 | −417.79878 | −0.055 0.047 2.333 2.623 |
| VASP | supercell | pbesol | 300 eV | 89 | one point | -1 | −414.08372 | 0.117 1.735 2.542 2.943 |
| VASP | supercell | pbesol | 300 eV | 89 | one point | -1 | −414.10010 | 0.152 1.698 2.541 2.937 |
| VASP | supercell | pbesol | 300 eV | 89 | one point |  | −416.14641 | 0.031 1.994 2.554 2.999; −0.035 0.041 2.146 2.582 |
| VASP | supercell | pbesol | 300 eV | 89 | one point |  | −416.04528 | 0.070 2.034 2.508 2.959; −0.020 0.079 2.173 2.551 |
| VASP | supercell | pbesol | 300 eV | 89 | one point |  | −416.14395 | 0.030 2.013 2.554 2.996; −0.031 0.041 2.162 2.584 |
| VASP | supercell | r2scan+rvv10 | 420 eV | 90 | one point |  | −1057.04277 | 0.603 0.679 3.541 3.752 |
| VASP | supercell | r2scan+rvv10 | 420 eV | 89 | one point | +1 | −1052.54727 | 0.556 0.642 3.358 3.606 |
| VASP | supercell | r2scan+rvv10 | 420 eV | 89 | one point | -1 | −1046.60022 | 0.797 2.463 3.567 3.928 |
| VASP | supercell | r2scan+rvv10 | 420 eV | 89 | one point |  | −1049.40949 | 0.643 2.814 3.534 3.955; 0.572 0.652 3.149 3.573 |
| VASP | supercell distorted for a carrier | pbesol | 300 eV | 89 | one point | +1 | −418.22165 | −0.127 −0.048 2.141 2.418 |
| VASP | supercell distorted for a carrier | pbesol | 300 eV | 89 | one point | +1 | −417.97226 | −0.104 0.071 1.679 2.559 |
| VASP | supercell distorted for a carrier | r2scan+rvv10 | 420 eV | 89 | one point | +1 | −1052.09247 | 0.510 0.700 2.570 3.549 |
| VASP | supercell | pbesol | 300 eV | 89 | one point | +1 | −418.34986 | −0.049 0.031 2.351 2.603 |
| VASP | supercell | pbesol | 300 eV | 90 | one point |  | −422.23297 | −0.002 0.070 2.524 2.742 |
| VASP | supercell | hse06 | 420 eV | 89 | one point | +1 | −496.77055 | 0.157 0.241 3.602 3.853 |
| VASP | supercell | hse06 | 420 eV | 90 | one point |  | −501.40058 | 0.195 0.273 3.788 4.000 |
| VASP | supercell | hse06 | 420 eV | 89 | one point | -1 | −490.40390 | 0.393 2.398 3.800 4.171 |
